# Excerpts of the magnetic runs: Ce2CuSi3S9F (part 3 of 4)

These runs are our DFT code's, and start from VASP's structure. Unless another functional is named they are based on r²SCAN, with a Hubbard U where the polymorph has one.

The nominal charges in Ce2CuSi3S9F are Ce +3, Cu +1, Si +4, S -2 and F -1.

Our DFT code, linear response in r²SCAN+U, polymorph S5, in a first state, with U in = Ce 4.0 eV, cell repeated 1×1×1
Crystal: 64 atoms, lattice volume = 1382.326 Å³
Ce (atom 56 and its equivalents): n₀ = 1.1199, χ₀ = -0.0430 eV⁻¹, χ = -0.0374 eV⁻¹, U = 3.511 eV
Ce (atom 57 and its equivalents): n₀ = 1.1211, χ₀ = -0.0453 eV⁻¹, χ = -0.0388 eV⁻¹, U = 3.672 eV
Ce (atom 58 and its equivalents): n₀ = 1.1199, χ₀ = -0.0444 eV⁻¹, χ = -0.0383 eV⁻¹, U = 3.614 eV
Ce (atom 59 and its equivalents): n₀ = 1.1213, χ₀ = -0.0457 eV⁻¹, χ = -0.0391 eV⁻¹, U = 3.674 eV
Ce (atom 60 and its equivalents): n₀ = 1.1199, χ₀ = -0.0445 eV⁻¹, χ = -0.0383 eV⁻¹, U = 3.622 eV
Ce (atom 61 and its equivalents): n₀ = 1.1178, χ₀ = -0.0441 eV⁻¹, χ = -0.0380 eV⁻¹, U = 3.652 eV
Ce (atom 62 and its equivalents): n₀ = 1.1292, χ₀ = -0.0497 eV⁻¹, χ = -0.0419 eV⁻¹, U = 3.742 eV
Ce (atom 63 and its equivalents): n₀ = 1.1194, χ₀ = -0.0456 eV⁻¹, χ = -0.0390 eV⁻¹, U = 3.713 eV

Our DFT code, linear response in r²SCAN+U, polymorph S5, in the lowest state of the search below, with U in = Ce 3.65 eV, cell repeated 1×1×1
Crystal: 64 atoms, lattice volume = 1382.326 Å³
Ce (atom 56 and its equivalents): n₀ = 1.1265, χ₀ = -0.0468 eV⁻¹, χ = -0.0400 eV⁻¹, U = 3.622 eV
Ce (atom 57 and its equivalents): n₀ = 1.1281, χ₀ = -0.0496 eV⁻¹, χ = -0.0418 eV⁻¹, U = 3.792 eV
Ce (atom 58 and its equivalents): n₀ = 1.1266, χ₀ = -0.0485 eV⁻¹, χ = -0.0411 eV⁻¹, U = 3.725 eV
Ce (atom 59 and its equivalents): n₀ = 1.1283, χ₀ = -0.0501 eV⁻¹, χ = -0.0421 eV⁻¹, U = 3.795 eV
Ce (atom 60 and its equivalents): n₀ = 1.1267, χ₀ = -0.0485 eV⁻¹, χ = -0.0411 eV⁻¹, U = 3.735 eV
Ce (atom 61 and its equivalents): n₀ = 1.1246, χ₀ = -0.0483 eV⁻¹, χ = -0.0408 eV⁻¹, U = 3.772 eV
Ce (atom 62 and its equivalents): n₀ = 1.1366, χ₀ = -0.0543 eV⁻¹, χ = -0.0449 eV⁻¹, U = 3.854 eV
Ce (atom 63 and its equivalents): n₀ = 1.1264, χ₀ = -0.0501 eV⁻¹, χ = -0.0420 eV⁻¹, U = 3.834 eV

U by element, polymorph S5. The U used comes from the state before the last search, as the mean over that element's sites, and the last column is how far it moves when recalculated in that search's lowest state
element  U used (eV)  from             change (eV)
Ce       3.65         linear response  0.12

Occupation-matrix control in r²SCAN+U, polymorph S5, Ce with 1 electrons: 11 of 11 starts converged (its two orbital bases give 11 distinct high-spin fillings), and the lowest 10 are listed.
  
start                above lowest (eV an ion)  gap (eV)  moments (μB)
↑ x(y2-z2), ↓ none   0.0000                    2.17      Ce |m| 0.97 to 0.98
↑ xz2, ↓ none        0.0000                    2.17      Ce |m| 0.97 to 0.98
↑ x(x2-3y2), ↓ none  0.0000                    2.17      Ce |m| 0.97 to 0.98
↑ y(3x2-y2), ↓ none  0.0000                    2.17      Ce |m| 0.97 to 0.99
↑ y3, ↓ none         0.0000                    2.17      Ce |m| 0.97 to 0.98
↑ z(x2-y2), ↓ none   0.0000                    2.17      Ce |m| 0.97 to 0.98
↑ z3, ↓ none         0.0000                    2.23      Ce |m| 0.97 to 0.99
↑ xyz, ↓ none        0.0000                    2.17      Ce |m| 0.97 to 0.98
↑ yz2, ↓ none        0.0008                    2.17      Ce |m| 0.97 to 0.99
↑ y(z2-x2), ↓ none   0.0012                    2.17      Ce |m| 0.97 to 0.99

The routes to the ground state at that U, polymorph S5. Each is named for its start, which the run is free to leave. The fillings tried have the nominal charge's count of electrons, or one within an electron of it. Where none of them beat the state that the search began with, an element's lowest filling is that state's
route                          E (eV)         gap (eV)  moments (μB)
lowest of all                  -122835.75707  2.23      Ce -0.98,+0.97,-0.98,-0.97,-0.98,+0.97,-0.99,+0.97
each element's lowest filling  -122835.75667  2.175     Ce +0.98,+0.97,+0.98,+0.97,+0.98,+0.97,+0.98,+0.97
Our code's search              -122835.74431  2.224     Ce +0.98,+0.97,+0.98,-0.97,+0.98,-0.97,+0.99,-0.97
U-ramping                      not converged            none

The state that goes on, after relaxation of the cell and atoms in r²SCAN+U+D4, polymorph S5
state      atoms  volume (Å³ an atom)  space group  E (eV)         gap (eV)  moments (μB)
filling 1  64     21.717               P1           -122843.11034  2.21      Ce +0.98,+0.97,+0.98,+0.97,+0.98,+0.97,+0.99,+0.97

The primitive cell to which the supercells and wavevectors below refer, and its spins, polymorph S5
a =   5.7032   0.0008   0.0204  (Å; length 5.703)
b =  -0.2505  13.1043  -0.0084  (Å; length 13.107)
c =  -1.1155  -3.8176  18.5954  (Å; length 19.016)
element  fractional position   moment (μB)
Ce       0.1992 0.8946 0.2583  +0.98
Ce       0.6865 0.4446 0.3912  +0.97
Ce       0.6994 0.1420 0.5078  +0.98
Ce       0.1911 0.6953 0.6412  +0.97
Ce       0.1975 0.3912 0.7566  +0.98
Ce       0.6982 0.9457 0.8939  +0.97
Ce       0.6793 0.6395 0.0043  +0.99
Ce       0.2045 0.1938 0.1402  +0.97

Collinear spin orders in r²SCAN+U, polymorph S5, with the occupation matrices held (which in tests changed such energies by up to about a third): the lowest 14 of 34, each against parallel spins in its own supercell (rows of the matrix on the primitive cell)
supercell    spins             above parallel (meV a primitive cell)  gap (eV)
101/011/002  ududuuuudududddd  -0.811                                 2.21
101/010/002  dduduuuuuududddd  -0.780                                 2.21
200/010/001  dddduuduuududdud  -0.757                                 2.21
200/010/001  duuuuddduddddudu  -0.729                                 2.21
200/010/001  dduudduuuudduudd  -0.678                                 2.21
100/010/001  uudduudd          -0.598                                 2.26
200/010/001  uduuduuududduddd  -0.597                                 2.21
200/010/001  uddudddduuuduuuu  -0.526                                 2.21
200/010/001  ddduuddduuudduuu  -0.515                                 2.21
200/010/001  uduuuuuddudduudu  -0.463                                 2.19
100/010/001  udduuddu          -0.461                                 2.26
100/010/001  uudduudu          -0.459                                 2.25
100/010/001  udduuduu          -0.440                                 2.26
100/020/001  uddduududuuuddud  -0.419                                 2.27

The order that is called the lowest from here on, polymorph S5
ududuuuudududddd in 101/011/002

Heisenberg fit, E = −Σ J s·s′ over pairs of unit spins within 7.82 Å, polymorph S5: 34 orders, rms energy 0.451 meV, rms miss of an order that is left out 0.035 meV
pair   distance (Å)  pairs a cell  J (meV)         error (meV)
Ce–Ce  4.89–4.92     4             -0.015          0.002
Ce–Ce  5.69–5.74     10            -0.019          0.001
Ce–Ce  5.75–5.79     4             -0.030          0.002
Ce–Ce  5.83–5.83     1             -0.031          0.005
Ce–Ce  5.91–5.91     1             -0.018          0.005
Ce–Ce  6.01–6.01     1             -0.015          0.005
Ce–Ce  6.07–6.11     6             -0.001          0.002
Ce–Ce  6.16–6.16     1             0.007           0.005
Ce–Ce  7.37–7.42     5             -0.003          0.002
Ce–Ce  7.43–7.48     6             0.002           0.002
Ce–Ce  7.51–7.56     7             -0.001          0.001
Ce–Ce  7.57–7.61     3             -0.001          0.002
Ce–Ce  7.62–7.65     2             not determined
Ce–Ce  7.70–7.70     1             not determined
Ce–Ce  7.78–7.80     4             0.001           0.002




Classical Monte Carlo on the fitted couplings, without anisotropy, polymorph S5. Those that aren't determined keep the damped fit's own values. The order parameter m is the root of the spins' share in their strongest wavevector, and the other columns are the largest cell's. χ is from the net moment's mean square with nothing subtracted, so in a cell with a net moment it grows with the cell
T (K)   m, 512 spins  m, 1280 spins  m, 3072 spins  C (k_B a spin)  χ (μB/T a spin)  net moment / saturation  wavevector
0.0672  0.885         0.874          0.874          1.06            0.166            0.004                    0.5 0.5 0.5
0.0891  0.843         0.831          0.825          0.89            0.172            0.004                    0.5 0.5 0.5
0.118   0.783         0.772          0.760          1.30            0.212            0.006                    0.5 0.5 0.5
0.157   0.690         0.664          0.658          1.51            0.209            0.006                    0.5 0.5 0.5
0.208   0.503         0.456          0.423          1.89            0.221            0.008                    0.5 0.5 0.5
0.277   0.285         0.202          0.140          1.13            0.238            0.009                    0.5 0.333 0.75
0.367   0.250         0.169          0.115          0.52            0.229            0.010                    0.5 0.167 0.75
0.487   0.232         0.156          0.105          0.24            0.228            0.012                    0.5 0.167 0.5

Peaks in that Monte Carlo, polymorph S5
spins  peak of m's variance (K)  maximum of smoothed C (K)  its height (k_B a spin)
512    0.22                      0.208                      1.60
1280   0.22                      0.208                      1.70
3072   0.22                      0.208                      1.76
peak of m's variance for 8 sets of couplings drawn from the fit's errors, each cooled through half as many temperatures, 512 spins (K): 0.21, 0.17, 0.19, 0.18, 0.18, 0.23, 0.21, 0.17
their standard deviation (K): 0.02
m at the lowest temperature (0.0107 K), from the smallest cell to the largest: 0.982, 0.981, 0.981
the largest cell's strongest wavevector at the 43 temperatures below the peak: 0.5 0.5 0.5 at 43
its highest m there: 0.981

The lowest order after its own relaxation in r²SCAN+U+D4, polymorph S5. A supercell has its own k-mesh, so this energy doesn't compare with the primitive cell's
state         atoms  volume (Å³ an atom)  space group  E (eV)         gap (eV)  moments (μB)
lowest order  128    21.717               P1           -245686.21564  2.214     Ce |m| 0.97 to 0.99



Our DFT code, the run with spin–orbit coupling, polymorph S5. Fully relativistic potentials give this energy a zero of its own.
  R²SCAN+U gives a shell that isn't half full too little orbital moment, in an f shell by several times, so its orbital and total
  moments here are unreliable
Magnetization: |M| = 0.0000 μB,  M = (+0.0000, -0.0000, +0.0000) μB
E sigma→0 (E₀):  -245397.777360 eV
Magnetization: |M| = 0.0000 μB,  M = (+0.0000, -0.0000, -0.0000) μB
E sigma→0 (E₀):  -245397.777367 eV
--- Hubbard shell moments (per corrected site; Tr N in electrons; μ in μ_B) ---
  shell 0 (Ce): Tr N=1.1240  μ_S=(-0.9952, -0.0001, +0.0001)  μ_L=(+0.2030, +0.0041, +0.0025)  μ=(-0.7922, +0.0040, +0.0026)
  shell 1 (Ce): Tr N=1.1243  μ_S=(+0.9974, -0.0002, +0.0002)  μ_L=(-0.2014, +0.0013, -0.0063)  μ=(+0.7960, +0.0012, -0.0062)
  shell 2 (Ce): Tr N=1.1222  μ_S=(-0.9926, -0.0001, +0.0000)  μ_L=(+0.1968, +0.0054, -0.0007)  μ=(-0.7958, +0.0052, -0.0006)
  shell 3 (Ce): Tr N=1.1253  μ_S=(+0.9990, -0.0001, +0.0001)  μ_L=(-0.2039, -0.0001, -0.0013)  μ=(+0.7952, -0.0002, -0.0013)
  shell 4 (Ce): Tr N=1.1228  μ_S=(-0.9924, -0.0001, +0.0000)  μ_L=(+0.1966, +0.0049, -0.0000)  μ=(-0.7957, +0.0048, +0.0000)
  (the other shells' lines are left out)

Our DFT code, high-frequency dielectric tensor by linear response in HSE06, polymorph S5, and the hybrid's share of exact exchange
  5.193   -0.022   -0.051
 -0.022    5.268    0.167
 -0.050    0.167    4.875
3 / trace = 3 / 15.336 = 0.196
Our DFT code warned that the k-mesh looks too coarse for this response.

On the structure relaxed in r2SCAN+EpsX+D4, polymorph S5 (128 atoms, P1, 21.467 Å³ an atom). The gaps are between the points of a coarse k-mesh, and so are upper limits
method and order                E (eV)         gap (eV)  net moment (μB)  moments (μB)
r2SCAN+EpsX+D4, lowest order    -245658.32947  3.603     0.0              Ce |m| 0.97 to 0.99
r2SCAN+EpsX+D4, parallel spins  -245658.32801  3.55      16.0             Ce |m| 0.97 to 0.99
HSE06+D4, lowest order          -245166.4307   3.145     0.0              Ce |m| 0.96 to 0.98

The lowest order's own cell after that relaxation, and its moments over 0.3 μB, polymorph S5
a =  11.3673   0.0011   0.0266  (Å; length 11.367)
b =  -5.4335 -13.0479  -0.0032  (Å; length 14.134)
c =  -4.5492   3.8031 -18.5399  (Å; length 19.465)
element  fractional position   moment (μB)
Ce       0.5240 0.1060 0.7422  +0.99
Ce       0.9256 0.5554 0.6094  -0.97
Ce       0.0253 0.8583 0.4926  +0.99
Ce       0.4275 0.3048 0.3595  -0.97
Ce       0.5254 0.6092 0.2439  +0.99
Ce       0.4293 0.0544 0.1066  +0.97
Ce       0.0184 0.3612 0.9964  +0.99
Ce       0.9356 0.8064 0.8604  +0.97
Ce       0.0240 0.1060 0.7422  -0.99
Ce       0.4256 0.5554 0.6094  +0.97
Ce       0.5253 0.8583 0.4926  -0.99
Ce       0.9275 0.3048 0.3595  +0.97
Ce       0.0254 0.6092 0.2439  -0.99
Ce       0.9293 0.0544 0.1066  -0.97
Ce       0.5184 0.3612 0.9964  -0.99
Ce       0.4356 0.8064 0.8604  -0.97

Starting structure, polymorph S58, from a relaxation in r²SCAN+rVV10 that didn't meet its tolerances
atoms  volume (Å³ an atom)
32     22.152

Our DFT code, linear response in r²SCAN+U, polymorph S58, in a first state, with U in = Ce 4.0 eV, cell repeated 2×1×1
Crystal: 64 atoms, lattice volume = 1417.723 Å³
Ce (atom 28 and its equivalents): n₀ = 1.1191, χ₀ = -0.0467 eV⁻¹, χ = -0.0398 eV⁻¹, U = 3.680 eV
Ce (atom 29 and its equivalents): n₀ = 1.1248, χ₀ = -0.0496 eV⁻¹, χ = -0.0418 eV⁻¹, U = 3.737 eV
Ce (atom 30 and its equivalents): n₀ = 1.1234, χ₀ = -0.0491 eV⁻¹, χ = -0.0414 eV⁻¹, U = 3.786 eV
Ce (atom 31 and its equivalents): n₀ = 1.1295, χ₀ = -0.0523 eV⁻¹, χ = -0.0436 eV⁻¹, U = 3.809 eV

Our DFT code, linear response in r²SCAN+U, polymorph S58, in the lowest state of the search below, with U in = Ce 3.75 eV, cell repeated 2×1×1
Crystal: 64 atoms, lattice volume = 1417.723 Å³
Ce (atom 28 and its equivalents): n₀ = 1.1242, χ₀ = -0.0505 eV⁻¹, χ = -0.0424 eV⁻¹, U = 3.796 eV
Ce (atom 29 and its equivalents): n₀ = 1.1301, χ₀ = -0.0530 eV⁻¹, χ = -0.0441 eV⁻¹, U = 3.821 eV
Ce (atom 30 and its equivalents): n₀ = 1.1286, χ₀ = -0.0524 eV⁻¹, χ = -0.0436 eV⁻¹, U = 3.868 eV
Ce (atom 31 and its equivalents): n₀ = 1.1350, χ₀ = -0.0559 eV⁻¹, χ = -0.0459 eV⁻¹, U = 3.890 eV

U by element, polymorph S58. The U used comes from the state before the last search, as the mean over that element's sites, and the last column is how far it moves when recalculated in that search's lowest state
element  U used (eV)  from             change (eV)
Ce       3.75         linear response  0.09

Occupation-matrix control in r²SCAN+U, polymorph S58, Ce with 1 electrons: 11 of 11 starts converged (its two orbital bases give 11 distinct high-spin fillings), and the lowest 10 are listed.
  
start                above lowest (eV an ion)  gap (eV)  moments (μB)
↑ z(x2-y2), ↓ none   0.0000                    2.16      Ce |m| 0.99 to 0.99
↑ y(z2-x2), ↓ none   0.0000                    2.16      Ce |m| 0.99 to 0.99
↑ yz2, ↓ none        0.0000                    2.16      Ce |m| 0.99 to 0.99
↑ xz2, ↓ none        0.0000                    2.16      Ce |m| 0.99 to 0.99
↑ x(x2-3y2), ↓ none  0.0000                    2.15      Ce |m| 0.99 to 0.99
↑ x3, ↓ none         0.0000                    2.16      Ce |m| 0.99 to 0.99
↑ y3, ↓ none         0.0000                    2.16      Ce |m| 0.99 to 0.99
↑ y(3x2-y2), ↓ none  0.0001                    2.16      Ce |m| 0.99 to 0.99
↑ x(y2-z2), ↓ none   0.0216                    2.16      Ce |m| 0.98 to 0.99
↑ xyz, ↓ none        0.1065                    2.14      Ce |m| 0.98 to 0.99

The routes to the ground state at that U, polymorph S58. Each is named for its start, which the run is free to leave. The fillings tried have the nominal charge's count of electrons, or one within an electron of it. Where none of them beat the state that the search began with, an element's lowest filling is that state's
route                          E (eV)         gap (eV)  moments (μB)
lowest of all                  -61417.68624   2.158     Ce +0.99,+0.99,+0.99,+0.99
each element's lowest filling  -61417.68624   2.159     Ce +0.99,+0.99,+0.99,+0.99
Our code's search              -61417.68598   2.165     Ce +0.99,+0.99,+0.99,-0.99
U-ramping                      not converged            none

Unlike fillings after relaxation of the cell and atoms in r²SCAN+U+D4, polymorph S58. The spin orders are calculated on filling 2
state      atoms  volume (Å³ an atom)  space group  E (eV)        gap (eV)  moments (μB)
filling 1  32     22.287               P1           -61421.48641  2.165     Ce +0.99,+0.99,+0.99,+0.99
filling 2  32     22.295               P1           -61421.48645  2.156     Ce +0.99,+0.99,+0.99,+0.99

The primitive cell to which the supercells and wavevectors below refer, and its spins, polymorph S58
a =   5.5623   0.0083  -0.0017  (Å; length 5.562)
b =   0.0683   6.4194   0.0042  (Å; length 6.420)
c =   0.0475   0.4704  19.9807  (Å; length 19.986)
element  fractional position   moment (μB)
Ce       0.7983 0.1086 0.9616  +0.99
Ce       0.2933 0.6225 0.8349  +0.99
Ce       0.1564 0.1163 0.4625  +0.99
Ce       0.6602 0.6404 0.3348  +0.99

Collinear spin orders in r²SCAN+U, polymorph S58, with the occupation matrices held (which in tests changed such energies by up to about a third): the lowest 14 of 36, each against parallel spins in its own supercell (rows of the matrix on the primitive cell)
supercell    spins         above parallel (meV a primitive cell)  gap (eV)
100/020/001  uududdud      -0.092                                 2.22
100/020/001  uuuddddu      -0.088                                 2.22
100/020/001  uuuudddd      -0.080                                 2.21
100/011/002  uuuudddd      -0.070                                 2.21
100/020/001  uudddduu      -0.062                                 2.22
110/020/001  udduduud      -0.061                                 2.21
110/020/001  ududdudu      -0.052                                 2.22
100/010/001  uudd          -0.037                                 2.19
120/030/001  uududduuddud  -0.029                                 2.21
110/020/001  uududdud      -0.027                                 2.21
100/010/001  uduu          -0.026                                 2.18
110/020/001  uuuddddu      -0.023                                 2.21
100/011/002  uduuduuu      -0.021                                 2.18
100/010/001  uddd          -0.018                                 2.18

The order that is called the lowest from here on, polymorph S58
uuuudddd in 100/011/002
It lies 0.022 meV a primitive cell above uududdud in 100/020/001, and is taken because a near-tie goes to the earlier supercell in a fixed list, and to parallel spins.

Heisenberg fit, E = −Σ J s·s′ over pairs of unit spins within 8.56 Å, polymorph S58: 36 orders, rms energy 0.058 meV, rms miss of an order that is left out 0.044 meV
pair   distance (Å)  pairs a cell  J (meV)         error (meV)
Ce–Ce  4.88–4.89     2             0.005           0.004
Ce–Ce  4.91–4.91     1             0.006           0.005
Ce–Ce  4.96–4.97     3             0.002           0.003
Ce–Ce  4.98–4.98     1             0.012           0.005
Ce–Ce  5.05–5.05     1             0.004           0.005
Ce–Ce  5.56–5.56     4             0.003           0.002
Ce–Ce  6.42–6.42     4             -0.008          0.001
Ce–Ce  8.01–8.01     1             not determined
Ce–Ce  8.05–8.05     1             not determined
Ce–Ce  8.23–8.23     1             not determined
Ce–Ce  8.31–8.31     1             not determined
Ce–Ce  8.44–8.44     4             not determined
Ce–Ce  8.55–8.55     4             not determined

Our DFT code, HSE06, polymorph S58, the lowest order, run in supercell 100/011/002
Crystal: 64 atoms, lattice volume = 1426.852 Å³
Magnetization: 0.0000 μB (232.0000 up, 232.0000 down)
Absolute magnetization: 8.5960 μB (∫|ρ↑−ρ↓|, with the PAW one-centre terms)
E sigma→0 (E₀):  -122565.521312 eV

Our DFT code, HSE06, polymorph S58, a rival (uudd in 100/010/001), run in supercell 100/011/002
Crystal: 64 atoms, lattice volume = 1426.852 Å³
Magnetization: 0.0000 μB (232.0000 up, 232.0000 down)
Absolute magnetization: 8.6268 μB (∫|ρ↑−ρ↓|, with the PAW one-centre terms)
E sigma→0 (E₀):  -122565.521385 eV

That rival above the lowest order, polymorph S58. It is the closest among the orders that fit one supercell with the lowest, kept their moments before the hybrid and differ from it in the fitted pairs' alignments. The hybrid's difference is rounded to a hundredth of a meV
functional  meV a primitive cell
r²SCAN+U    0.033
HSE06       -0.040
other orders that lie below that rival in r²SCAN+U and weren't run in HSE06: 6, the nearest within 0.008 meV of the lowest

No Monte Carlo for polymorph S58, as the fit doesn't determine the couplings: the orders' rms energy is under a tenth of a meV
range of the orders' energies, a spin, over k_B (K): 0.608

The lowest order after its own relaxation in r²SCAN+U+D4, polymorph S58. A supercell has its own k-mesh, so this energy doesn't compare with the primitive cell's
state         atoms  volume (Å³ an atom)  space group  E (eV)         gap (eV)  moments (μB)
lowest order  64     22.295               P1           -122843.01222  2.209     Ce +0.99,+0.99,+0.99,+0.99,-0.99,-0.99,-0.99,-0.99



Our DFT code, the run with spin–orbit coupling, polymorph S58. Fully relativistic potentials give this energy a zero of its own.
  R²SCAN+U gives a shell that isn't half full too little orbital moment, in an f shell by several times, so its orbital and total
  moments here are unreliable
Magnetization: |M| = 0.0000 μB,  M = (+0.0000, +0.0000, -0.0000) μB
E sigma→0 (E₀):  -122698.566705 eV
Magnetization: |M| = 0.0000 μB,  M = (+0.0000, -0.0000, -0.0000) μB
E sigma→0 (E₀):  -122698.567396 eV
--- Hubbard shell moments (per corrected site; Tr N in electrons; μ in μ_B) ---
  shell 0 (Ce): Tr N=1.1199  μ_S=(+0.9979, -0.0002, -0.0001)  μ_L=(-0.2050, +0.0030, +0.0025)  μ=(+0.7929, +0.0028, +0.0024)
  shell 1 (Ce): Tr N=1.1258  μ_S=(+1.0007, -0.0001, +0.0001)  μ_L=(-0.2034, +0.0048, -0.0059)  μ=(+0.7973, +0.0047, -0.0058)
  shell 2 (Ce): Tr N=1.1234  μ_S=(+1.0001, +0.0001, +0.0001)  μ_L=(-0.2045, +0.0012, -0.0031)  μ=(+0.7956, +0.0013, -0.0030)
  shell 3 (Ce): Tr N=1.1303  μ_S=(-1.0015, -0.0001, +0.0000)  μ_L=(+0.2056, +0.0000, -0.0041)  μ=(-0.7959, -0.0000, -0.0041)
  shell 4 (Ce): Tr N=1.1199  μ_S=(-0.9979, +0.0002, +0.0001)  μ_L=(+0.2050, -0.0030, -0.0025)  μ=(-0.7929, -0.0028, -0.0024)
  (the other shells' lines are left out)

Our DFT code, high-frequency dielectric tensor by linear response in HSE06, polymorph S58, and the hybrid's share of exact exchange
  4.608   -0.053   -0.004
 -0.053    5.157   -0.044
 -0.004   -0.044    5.114
3 / trace = 3 / 14.879 = 0.202
Our DFT code warned that the k-mesh looks too coarse for this response.

On the structure relaxed in r2SCAN+EpsX+D4, polymorph S58 (64 atoms, P1, 22.152 Å³ an atom). The gaps are between the points of a coarse k-mesh, and so are upper limits
method and order                E (eV)         gap (eV)  net moment (μB)  moments (μB)
r2SCAN+EpsX+D4, lowest order    -122828.27424  3.697     0.0              Ce +0.99,+0.99,+0.99,+0.99,-0.99,-0.99,-0.99,-0.99
r2SCAN+EpsX+D4, parallel spins  -122828.27459  3.647     8.0              Ce +0.99,+0.99,+0.99,+0.99,+0.99,+0.99,+0.99,+0.99
HSE06+D4, lowest order          -122582.65571  3.194     0.0              Ce +0.98,+0.99,+0.99,+0.99,-0.98,-0.99,-0.99,-0.99

The lowest order's own cell after that relaxation, and its moments over 0.3 μB, polymorph S58
a =  -5.5454  -0.0459   0.0057  (Å; length 5.546)
b =   0.2228  12.8613  -0.0355  (Å; length 12.863)
c =   0.0750   6.0270 -19.8979  (Å; length 20.791)
element  fractional position   moment (μB)
Ce       0.1912 0.5453 0.0400  +0.99
Ce       0.7031 0.7364 0.1643  +0.99
Ce       0.8497 0.2891 0.5379  +0.99
Ce       0.3384 0.4871 0.6649  +0.99
Ce       0.1912 0.0453 0.0400  -0.99
Ce       0.7031 0.2364 0.1643  -0.99
Ce       0.8497 0.7891 0.5379  -0.99
Ce       0.3384 0.9871 0.6649  -0.99

Starting structure, polymorph S6, as r²SCAN+rVV10 relaxed it
atoms  volume (Å³ an atom)
48     21.597

Our DFT code, linear response in r²SCAN+U, polymorph S6, in a first state, with U in = Ce 4.0 eV, cell repeated 2×1×1
Crystal: 96 atoms, lattice volume = 2073.316 Å³
The response gave no U.

Mean energy of the shell's filled levels (eV), polymorph S6, and the U at which r²SCAN+U meets HSE06: U in + (HSE06 − at U in) / (at U in + 1 − at U in)
element  measured from                      HSE06  at U in  at U in + 1  U (eV)
Ce       the mean of the filled S p levels  1.844  0.987    0.456        2.39

Our DFT code, linear response in r²SCAN+U, polymorph S6, in the lowest state of the search below, with U in = Ce 2.39 eV, cell repeated 2×1×1
Crystal: 96 atoms, lattice volume = 2073.316 Å³
The response gave no U.

Mean energy of the shell's filled levels (eV), polymorph S6, and the U at which r²SCAN+U meets HSE06: U in + (HSE06 − at U in) / (at U in + 1 − at U in)
element  measured from                      HSE06  at U in  at U in + 1  U (eV)
Ce       the mean of the filled S p levels  1.843  1.854    1.316        2.41

U by element, polymorph S6. The U used comes from the state before the last search, as the mean over that element's sites, and the last column is how far it moves when recalculated in that search's lowest state
element  U used (eV)  from              change (eV)
Ce       2.39         matched to HSE06  0.02

Occupation-matrix control in r²SCAN+U, polymorph S6, Ce with 1 electrons: 11 of 11 starts converged, and the lowest 11 end within 1 meV an ion of each other. Heights are counted from the state that the search began with, which lies below them all.
  
above lowest (eV an ion)  gap (eV)  moments (μB)
0.0001                    2.01      Ce |m| 0.97 to 0.99

The routes to the ground state at that U, polymorph S6. Each is named for its start, which the run is free to leave. The fillings tried have the nominal charge's count of electrons, or one within an electron of it. Where none of them beat the state that the search began with, an element's lowest filling is that state's
route                          E (eV)         gap (eV)  moments (μB)
lowest of all                  -92127.46744   2.013     Ce +0.99,+0.97,+0.99,-0.97,-0.98,-0.98
each element's lowest filling  -92127.46691   2.008     Ce +0.99,+0.97,+0.99,+0.97,+0.98,+0.97
Our code's search              -92127.46744   2.013     Ce +0.99,+0.97,+0.99,-0.97,-0.98,-0.98
U-ramping                      not converged            none

The state that goes on, after relaxation of the cell and atoms in r²SCAN+U+D4, polymorph S6
state      atoms  volume (Å³ an atom)  space group  E (eV)        gap (eV)  moments (μB)
filling 1  48     21.768               P1           -92132.96324  1.929     Ce +0.99,+0.97,+0.99,+0.97,+0.99,+0.98

The primitive cell to which the supercells and wavevectors below refer, and its spins, polymorph S6
a =   5.7112   0.0183  -0.0123  (Å; length 5.711)
b =  -0.6003  12.5087  -0.0094  (Å; length 12.523)
c =  -1.7819  -5.5506  14.6320  (Å; length 15.751)
element  fractional position   moment (μB)
Ce       0.1201 0.3629 0.8986  +0.99
Ce       0.7579 0.9484 0.1038  +0.97
Ce       0.4651 0.3629 0.5643  +0.99
Ce       0.0703 0.9490 0.7714  +0.97
Ce       0.7954 0.3650 0.2315  +0.98
Ce       0.4100 0.9478 0.4377  +0.98

Collinear spin orders in r²SCAN+U, polymorph S6, with the occupation matrices held (which in tests changed such energies by up to about a third): the lowest 14 of 31, each against parallel spins in its own supercell (rows of the matrix on the primitive cell)
supercell    spins         above parallel (meV a primitive cell)  gap (eV)
110/020/001  uuduuddduddu  -0.730                                 1.94
200/010/001  uddduuduuudd  -0.685                                 1.93
101/010/002  uddduuduuudd  -0.624                                 1.93
101/011/002  uuduuddduddu  -0.576                                 1.93
110/020/001  uddduuduuudd  -0.551                                 1.94
110/020/001  udduudduuddu  -0.506                                 1.93
110/020/001  uuuuuudddddd  -0.485                                 1.93
100/010/001  uuuddd        -0.478                                 1.93
110/020/001  uuuududdddud  -0.463                                 1.93
110/020/001  ududddduduuu  -0.455                                 1.93
110/020/001  uudduudduudd  -0.444                                 1.93
110/020/001  uudddddduuuu  -0.433                                 1.93
100/010/001  uuuudd        -0.427                                 1.93
100/010/001  uddduu        -0.427                                 1.93

The order that is called the lowest from here on, polymorph S6
uuduuddduddu in 110/020/001

Heisenberg fit, E = −Σ J s·s′ over pairs of unit spins within 7.75 Å, polymorph S6: 31 orders, rms energy 0.428 meV, rms miss of an order that is left out 0.063 meV
pair   distance (Å)  pairs a cell  J (meV)         error (meV)
Ce–Ce  4.85–4.88     3             -0.034          0.005
Ce–Ce  5.71–5.75     8             -0.016          0.002
Ce–Ce  5.78–5.81     2             -0.031          0.006
Ce–Ce  5.83–5.84     2             -0.016          0.007
Ce–Ce  6.08–6.13     5             -0.005          0.003
Ce–Ce  6.17–6.17     1             -0.006          0.009
Ce–Ce  7.32–7.35     3             not determined
Ce–Ce  7.38–7.42     6             -0.003          0.002
Ce–Ce  7.44–7.48     2             not determined
Ce–Ce  7.49–7.49     1             not determined
Ce–Ce  7.61–7.63     2             not determined
Ce–Ce  7.70–7.73     4             not determined

Our DFT code, HSE06, polymorph S6, the lowest order, run in supercell 110/020/001
Crystal: 96 atoms, lattice volume = 2089.715 Å³
Magnetization: 0.0000 μB (348.0000 up, 348.0000 down)
Absolute magnetization: 12.8069 μB (∫|ρ↑−ρ↓|, with the PAW one-centre terms)
E sigma→0 (E₀):  -183847.519214 eV

Our DFT code, HSE06, polymorph S6, a rival (uddduuduuudd in 110/020/001), run in supercell 110/020/001
Crystal: 96 atoms, lattice volume = 2089.715 Å³
Magnetization: 0.0000 μB (348.0000 up, 348.0000 down)
Absolute magnetization: 12.8391 μB (∫|ρ↑−ρ↓|, with the PAW one-centre terms)
E sigma→0 (E₀):  -183847.519158 eV

That rival above the lowest order, polymorph S6. It is the closest among the orders that fit one supercell with the lowest, kept their moments before the hybrid and differ from it in the fitted pairs' alignments. The hybrid's difference is rounded to a hundredth of a meV
functional  meV a primitive cell
r²SCAN+U    0.179
HSE06       0.030
other orders that lie below that rival in r²SCAN+U and weren't run in HSE06: 3, the nearest within 0.045 meV of the lowest

Classical Monte Carlo on the fitted couplings, without anisotropy, polymorph S6. Those that aren't determined keep the damped fit's own values. The order parameter m is the root of the spins' share in their strongest wavevector, and the other columns are the largest cell's. χ is from the net moment's mean square with nothing subtracted, so in a cell with a net moment it grows with the cell
T (K)   m, 384 spins  m, 1440 spins  m, 4608 spins  C (k_B a spin)  χ (μB/T a spin)  net moment / saturation  wavevector
0.0491  0.869         0.864          0.867          1.10            0.172            0.003                    0.5 0 0
0.0651  0.816         0.809          0.827          1.02            0.211            0.003                    0.5 0 0
0.0864  0.769         0.760          0.755          0.97            0.193            0.004                    0.5 0 0
0.115   0.676         0.638          0.661          1.19            0.205            0.005                    0.5 0 0
0.152   0.556         0.458          0.458          1.39            0.216            0.005                    0.5 0 0
0.202   0.356         0.224          0.132          1.32            0.233            0.006                    0.5 0.25 0
0.268   0.268         0.154          0.094          0.70            0.223            0.007                    0.5 0.125 0
0.356   0.244         0.138          0.082          0.47            0.231            0.008                    0.438 0.125 0

Peaks in that Monte Carlo, polymorph S6
spins  peak of m's variance (K)  maximum of smoothed C (K)  its height (k_B a spin)
384    0.13                      0.202                      1.45
1440   0.14                      0.175                      1.72
4608   0.16                      0.175                      1.62
peak of m's variance for 8 sets of couplings drawn from the fit's errors, each cooled through half as many temperatures, 384 spins (K): 0.06, 0.19, 0.23, 0.07, 0.1, 0.2, 0.14, 0.19
their standard deviation (K): 0.06
m at the lowest temperature (0.0103 K), from the smallest cell to the largest: 0.968, 0.973, 0.974
the largest cell's strongest wavevector at the 39 temperatures below the peak: 0.5 0 0 at 39
its highest m there: 0.974

The lowest order after its own relaxation in r²SCAN+U+D4, polymorph S6. A supercell has its own k-mesh, so this energy doesn't compare with the primitive cell's
state         atoms  volume (Å³ an atom)  space group  E (eV)         gap (eV)  moments (μB)
lowest order  96     21.768               P1           -184265.92836  1.946     Ce |m| 0.97 to 0.99



Our DFT code, the run with spin–orbit coupling, polymorph S6. Fully relativistic potentials give this energy a zero of its own.
  R²SCAN+U gives a shell that isn't half full too little orbital moment, in an f shell by several times, so its orbital and total
  moments here are unreliable
Magnetization: |M| = 0.0000 μB,  M = (+0.0000, +0.0000, -0.0000) μB
E sigma→0 (E₀):  -184049.666526 eV
Magnetization: |M| = 0.0000 μB,  M = (+0.0000, -0.0000, +0.0000) μB
E sigma→0 (E₀):  -184049.666536 eV
--- Hubbard shell moments (per corrected site; Tr N in electrons; μ in μ_B) ---
  shell 0 (Ce): Tr N=1.1645  μ_S=(+0.9996, +0.0001, -0.0002)  μ_L=(-0.1959, -0.0005, +0.0071)  μ=(+0.8037, -0.0004, +0.0069)
  shell 1 (Ce): Tr N=1.1495  μ_S=(-1.0048, -0.0002, -0.0000)  μ_L=(+0.2023, +0.0012, +0.0015)  μ=(-0.8025, +0.0010, +0.0015)
  shell 2 (Ce): Tr N=1.1602  μ_S=(+0.9995, -0.0000, -0.0000)  μ_L=(-0.2018, +0.0004, +0.0061)  μ=(+0.7977, +0.0004, +0.0061)
  shell 3 (Ce): Tr N=1.1499  μ_S=(-1.0044, -0.0001, -0.0000)  μ_L=(+0.2035, +0.0024, -0.0009)  μ=(-0.8009, +0.0023, -0.0010)
  shell 4 (Ce): Tr N=1.1633  μ_S=(-0.9994, -0.0000, +0.0001)  μ_L=(+0.2036, +0.0025, -0.0111)  μ=(-0.7958, +0.0025, -0.0110)
  (the other shells' lines are left out)

Our DFT code, high-frequency dielectric tensor by linear response in HSE06, polymorph S6, and the hybrid's share of exact exchange
  5.103   -0.029    0.003
 -0.029    4.864    0.264
  0.003    0.264    5.185
3 / trace = 3 / 15.152 = 0.198
Our DFT code warned that the k-mesh looks too coarse for this response.

On the structure relaxed in r2SCAN+EpsX+D4, polymorph S6 (96 atoms, P1, 21.563 Å³ an atom). The gaps are between the points of a coarse k-mesh, and so are upper limits
method and order                E (eV)         gap (eV)  net moment (μB)  moments (μB)
r2SCAN+EpsX+D4, lowest order    -184243.55387  3.625     0.0              Ce |m| 0.97 to 0.99
r2SCAN+EpsX+D4, parallel spins  -184243.55267  3.554     12.0             Ce |m| 0.97 to 0.99
HSE06+D4, lowest order          -183874.77089  3.111     0.0              Ce |m| 0.96 to 0.98

The lowest order's own cell after that relaxation, and its moments over 0.3 μB, polymorph S6
a =  11.3765   0.0311  -0.0130  (Å; length 11.377)
b =  -5.0844 -12.5039   0.0216  (Å; length 13.498)
c =   1.7574   5.5465 -14.5775  (Å; length 15.696)
element  fractional position   moment (μB)
Ce       0.8784 0.6367 0.1006  +0.99
Ce       0.9061 0.0521 0.8962  +0.97
Ce       0.0518 0.6372 0.4349  -0.99
Ce       0.5614 0.0515 0.2288  +0.97
Ce       0.2158 0.6351 0.7678  +0.99
Ce       0.7319 0.0527 0.5622  -0.98
Ce       0.3784 0.6367 0.1006  -0.99
Ce       0.4061 0.0521 0.8962  -0.97
Ce       0.5518 0.6372 0.4349  +0.99
Ce       0.0614 0.0515 0.2288  -0.97
Ce       0.7158 0.6351 0.7678  -0.99
Ce       0.2319 0.0527 0.5622  +0.98

Starting structure, polymorph S7, from a relaxation in r²SCAN+rVV10 that didn't meet its tolerances
atoms  volume (Å³ an atom)
48     21.578
